# A pull to the peak of the stress for S37: Sr3Sn2Mo7O28

Its self-consistent runs, the preliminary ones and those for corrections included. Energies and band edges depend on the cutoff and k-points, and different programs and functionals share no zero. A gap that is reported also takes in k-points off these meshes
| Program | Functional | Cutoff (eV) | Cell | Å³/atom | k-points | Energy (eV) | Band edges on its mesh (eV) | Pressure (GPa) | Largest force (eV/Å) |
| --- | --- | --- | --- | --- | --- | --- | --- | --- | --- |
| Our DFT code | r2scan+rvv10 | 500 | Sr3Sn2Mo7O28 | 16.534 | 10 | −73427.70023 | 3.6763 7.6108 | −0.001 | 0.0081 |
| Our DFT code | r2scan+rvv10 | 500 | Sr3Sn2Mo7O28 | 16.534 | 38 | −73427.70019 | 3.6851 7.5919 | −0.001 | 0.0082 |
| Our DFT code | r2scan+rvv10 | 500 | Sr3Sn2Mo7O28 | 16.606 | 14 | −73427.69356 | 3.6508 7.5408 | −0.023 | 0.0021 |
| Our DFT code | r2scan+rvv10 | 500 | Sr3Sn2Mo7O28 | 16.773 | 14 | −73427.68016 | 3.5186 7.4430 | −0.407 | 0.0019 |
| Our DFT code | r2scan+rvv10 | 500 | Sr3Sn2Mo7O28 | 16.773 | 14 | −73427.68312 | 3.5267 7.4347 | −0.392 | 0.0008 |
| Our DFT code | r2scan+rvv10 | 500 | Sr3Sn2Mo7O28 | 16.605 | 14 | −73427.68703 | 3.6582 7.5444 | −0.232 | 0.0012 |
| Our DFT code | r2scan+rvv10 | 500 | Sr3Sn2Mo7O28 | 16.605 | 14 | −73427.68992 | 3.6273 7.5497 | 0.090 | 0.0011 |
| Our DFT code | r2scan+rvv10 | 500 | Sr3Sn2Mo7O28 | 16.605 | 14 | −73427.68528 | 3.6710 7.5463 | −0.001 | 0.0020 |
| Our DFT code | r2scan+rvv10 | 500 | Sr3Sn2Mo7O28 | 16.654 | 14 | −73427.69454 | 3.6058 7.5128 | −0.091 | 0.0009 |
| Our DFT code | r2scan+rvv10 | 500 | Sr3Sn2Mo7O28 | 17.007 | 14 | −73427.60453 | 3.3813 7.2801 | −0.334 | 0.0010 |
| Our DFT code | r2scan+rvv10 | 500 | Sr3Sn2Mo7O28 | 17.091 | 14 | −73427.60730 | 3.3019 7.2343 | −0.388 | 0.0014 |
| Our DFT code | r2scan+rvv10 | 500 | Sr3Sn2Mo7O28 | 17.082 | 14 | −73427.60731 | 3.3104 7.2403 | −0.381 | 0.0022 |
| Our DFT code | r2scan+rvv10 | 500 | Sr3Sn2Mo7O28 | 17.640 | 14 | −73427.33694 | 2.9838 6.8979 | −0.673 | 0.0010 |
| Our DFT code | r2scan+rvv10 | 500 | Sr3Sn2Mo7O28 | 17.674 | 14 | −73427.34305 | 2.9442 6.8833 | −0.712 | 0.0008 |
| Our DFT code | r2scan+rvv10 | 500 | Sr3Sn2Mo7O28 | 17.652 | 14 | −73427.34320 | 2.9591 6.8953 | −0.689 | 0.0016 |
| Our DFT code | r2scan+rvv10 | 500 | Sr3Sn2Mo7O28 | 18.204 | 14 | −73426.95835 | 2.6906 6.5854 | −1.047 | 0.0024 |
| Our DFT code | r2scan+rvv10 | 500 | Sr3Sn2Mo7O28 | 18.089 | 14 | −73426.96227 | 2.7482 6.6468 | −0.928 | 0.0016 |
| Our DFT code | r2scan+rvv10 | 500 | Sr3Sn2Mo7O28 | 18.079 | 14 | −73426.96354 | 2.7512 6.6529 | −0.907 | 0.0012 |
| Our DFT code | r2scan+rvv10 | 500 | Sr3Sn2Mo7O28 | 18.479 | 14 | −73426.46608 | 2.6586 6.4482 | −1.415 | 0.0012 |
| Our DFT code | r2scan+rvv10 | 500 | Sr3Sn2Mo7O28 | 18.372 | 14 | −73426.46552 | 2.7330 6.5052 | −1.236 | 0.0009 |
| Our DFT code | r2scan+rvv10 | 500 | Sr3Sn2Mo7O28 | 18.368 | 14 | −73426.46826 | 2.7315 6.5072 | −1.235 | 0.0017 |
| Our DFT code | r2scan+rvv10 | 500 | Sr3Sn2Mo7O28 | 18.632 | 14 | −73425.86989 | 2.5105 6.3042 | −0.649 | 0.0044 |
| Our DFT code | r2scan+rvv10 | 500 | Sr3Sn2Mo7O28 | 18.888 | 14 | −73425.97572 | 2.3577 6.1589 | −0.665 | 0.0090 |
| Our DFT code | r2scan+rvv10 | 500 | Sr3Sn2Mo7O28 | 19.184 | 14 | −73426.03706 | 2.1685 6.0120 | −1.195 | 0.0074 |
| Our DFT code | r2scan+rvv10 | 500 | Sr3Sn2Mo7O28 | 19.123 | 14 | −73426.10940 | 2.1262 6.0480 | −1.659 | 0.0029 |
| Our DFT code | r2scan+rvv10 | 500 | Sr3Sn2Mo7O28 | 18.874 | 14 | −73426.14159 | 2.2928 6.1903 | −1.665 | 0.0047 |
| Our DFT code | r2scan+rvv10 | 500 | Sr3Sn2Mo7O28 | 18.787 | 14 | −73426.20003 | 2.3390 6.2368 | −1.601 | 0.0102 |
| Our DFT code | r2scan+rvv10 | 500 | Sr3Sn2Mo7O28 | 18.374 | 14 | −73426.27737 | 2.5757 6.4675 | −1.344 | 0.0024 |
| Our DFT code | r2scan+rvv10 | 500 | Sr3Sn2Mo7O28 | 18.024 | 14 | −73426.30670 | 2.7859 6.6555 | −1.077 | 0.0096 |
| Our DFT code | r2scan+rvv10 | 500 | Sr3Sn2Mo7O28 | 18.008 | 14 | −73426.30781 | 2.8008 6.6659 | −1.050 | 0.0046 |
| Our DFT code | r2scan+rvv10 | 500 | Sr3Sn2Mo7O28 | 18.227 | 14 | −73426.73386 | 2.7380 6.5757 | −1.048 | 0.0009 |
| Our DFT code | r2scan+rvv10 | 500 | Sr3Sn2Mo7O28 | 18.225 | 14 | −73426.73503 | 2.7372 6.5774 | −1.047 | 0.0010 |
| Our DFT code | r2scan+rvv10 | 500 | Sr3Sn2Mo7O28 | 18.211 | 14 | −73426.14321 | 2.7517 6.5179 | −0.007 | 0.0048 |
| Our DFT code | r2scan+rvv10 | 500 | Sr3Sn2Mo7O28 | 18.604 | 14 | −73426.31293 | 2.4258 6.3224 | −1.207 | 0.0052 |
| Our DFT code | r2scan+rvv10 | 500 | Sr3Sn2Mo7O28 | 18.783 | 14 | −73426.36823 | 2.3204 6.2398 | −1.632 | 0.0082 |
| Our DFT code | r2scan+rvv10 | 500 | Sr3Sn2Mo7O28 | 18.515 | 14 | −73426.43271 | 2.4943 6.3886 | −1.387 | 0.0073 |
| Our DFT code | r2scan+rvv10 | 500 | Sr3Sn2Mo7O28 | 17.698 | 14 | −73426.50436 | 2.9954 6.8373 | −0.529 | 0.0044 |
| Our DFT code | r2scan+rvv10 | 500 | Sr3Sn2Mo7O28 | 17.875 | 14 | −73426.50849 | 2.8833 6.7375 | −0.755 | 0.0091 |
| Our DFT code | r2scan+rvv10 | 500 | Sr3Sn2Mo7O28 | 17.856 | 14 | −73426.50906 | 2.8929 6.7483 | −0.742 | 0.0076 |
| Our DFT code | r2scan+rvv10 | 500 | Sr3Sn2Mo7O28 | 18.297 | 14 | −73426.60669 | 2.7350 6.5412 | −1.144 | 0.0044 |
| Our DFT code | r2scan+rvv10 | 500 | Sr3Sn2Mo7O28 | 18.438 | 14 | −73426.31939 | 2.7254 6.4742 | −1.330 | 0.0051 |
